# Core levels in the ground state: Os5Pd3, polymorph S1

Os5Pd3 is treated as an alloy, with no charges.

A core electron's binding energy has two parts: the depth of its level in the ground state, and the energy that the other electrons gain as they screen the hole. Only the first is calculated here. The second differs between sites and between crystals, by as much or more, so these aren't the shifts that a spectrum would show. The levels are from r²SCAN, at a cutoff of 500 eV, on the structure that r²SCAN+rVV10 relaxed, and are repeated in LAK, a meta-GGA of another design, for an error bar.

No hole is made. The ground state of this crystal's supercell of 112 atoms didn't settle.

Polymorph S1 has the space group R3m and 16 atoms in its cell. Taken as metals: Os5Pd3, Os, Pd.

For reference, Os and Pd are relaxed in the same way and put through the same calculation. They made up the lowest mixture of competing phases at 0 K in the learned potential of the structure search. DFT may favour another mixture, so a sample that split could hold other phases, with other spectra.

## Os5Pd3, polymorph S1

Within 0.02 Å its space group is R3m, and its cell of 16 atoms has these vectors in Å, which fix x, y and z: a₁ = (-2.7360, 0.0000, 0.0000); a₂ = (1.3680, -2.3694, 0.0000); a₃ = (1.3680, 0.7898, 35.1388). Each atom's number in VASP's tables for this cell (a supercell has its own), its site and its fractional coordinates are:

```
  1 Pd1   0.47866 0.23933 0.71799
  2 Pd2   0.05880 0.52940 0.58820
  3 Pd3   0.76885 0.88442 0.65327
  4 Pd4   0.18847 0.59423 0.78270
  5 Pd5   0.89858 0.94929 0.84786
  6 Pd6   0.27531 0.63765 0.91296
  7 Os1   0.81333 0.40667 0.22000
  8 Os2   0.35711 0.67855 0.03566
  9 Os3   0.73135 0.36568 0.09703
 10 Os4   0.43912 0.71956 0.15868
 11 Os5   0.97694 0.48847 0.46541
 12 Os6   0.52072 0.76036 0.28108
 13 Os7   0.89487 0.44743 0.34230
 14 Os8   0.60269 0.80135 0.40404
 15 Os9   0.68329 0.84164 0.52494
 16 Os10  0.65063 0.32532 0.97595
```

| Site | Atoms in the cell | Neighbours (within 1.2 times either atom's nearest, as they are or scaled by covalent radii, with no atom but hydrogen between; a cation among anions lists only those) |
| --- | --- | --- |
| Pd1 | 1 | 12 Pd at 2.74–2.77 Å |
| Pd2 | 1 | 3 Os at 2.73 Å; 9 Pd at 2.74–2.78 Å |
| Pd3 | 1 | 12 Pd at 2.74–2.78 Å |
| Pd4 | 1 | 12 Pd at 2.74–2.78 Å |
| Pd5 | 1 | 12 Pd at 2.74–2.78 Å |
| Pd6 | 1 | 3 Os at 2.72 Å; 9 Pd at 2.74–2.78 Å |
| Os1 | 1 | 12 Os at 2.67–2.74 Å |
| Os2 | 1 | 12 Os at 2.63–2.74 Å |
| Os3 | 1 | 12 Os at 2.67–2.74 Å |
| Os4 | 1 | 12 Os at 2.67–2.74 Å |
| Os5 | 1 | 12 Os at 2.62–2.74 Å |
| Os6 | 1 | 12 Os at 2.67–2.74 Å |
| Os7 | 1 | 12 Os at 2.67–2.74 Å |
| Os8 | 1 | 12 Os at 2.67–2.74 Å |
| Os9 | 1 | 9 Os at 2.62–2.74 Å; 3 Pd at 2.73 Å |
| Os10 | 1 | 9 Os at 2.63–2.74 Å; 3 Pd at 2.72 Å |

The ground state in r²SCAN, on a 14×14×1 mesh, where the Fermi level is at 11.6294 eV. Its core levels, by atom, are:

```
       N       E                     dE             d eps       ncg     rms          rms(c)
DAV:  40    -0.669329021601E+03    0.19176E-05   -0.14493E-05 11647   0.305E-02
   1 F= -.66932902E+03 E0= -.66928123E+03  d E =-.955813E-01

the core state eigenenergies are
   1-  1s -24256.1461  2s  -3553.8970  2p  -3190.8003  3s   -640.7635  3p   -520.1524
       3d   -328.5014
   2-  1s -24256.5642  2s  -3554.3434  2p  -3191.2448  3s   -641.2157  3p   -520.6047
       3d   -328.9546
   3-  1s -24256.1498  2s  -3553.9004  2p  -3190.8037  3s   -640.7650  3p   -520.1539
       3d   -328.5030
   4-  1s -24256.1232  2s  -3553.8721  2p  -3190.7754  3s   -640.7386  3p   -520.1275
       3d   -328.4763
   5-  1s -24256.1121  2s  -3553.8619  2p  -3190.7653  3s   -640.7273  3p   -520.1162
       3d   -328.4652
   6-  1s -24256.5364  2s  -3554.3173  2p  -3191.2186  3s   -641.1901  3p   -520.5792
       3d   -328.9290
   7-  1s -74032.8187  2s -12921.6893  2p -11257.8544  3s  -3013.9297  3p  -2523.9085
       3d  -1978.0469  4s   -634.9417  4p   -473.2562  4d   -272.1292  4f    -47.9961
   8-  1s -74032.8812  2s -12921.7535  2p -11257.9184  3s  -3013.9957  3p  -2523.9746
       3d  -1978.1127  4s   -635.0133  4p   -473.3285  4d   -272.2022  4f    -48.0704
   9-  1s -74032.7671  2s -12921.6348  2p -11257.7999  3s  -3013.8747  3p  -2523.8536
       3d  -1977.9919  4s   -634.8850  4p   -473.1992  4d   -272.0719  4f    -47.9385
  10-  1s -74032.8188  2s -12921.6878  2p -11257.8529  3s  -3013.9266  3p  -2523.9054
       3d  -1978.0440  4s   -634.9352  4p   -473.2494  4d   -272.1219  4f    -47.9880
  11-  1s -74032.8935  2s -12921.7662  2p -11257.9312  3s  -3014.0088  3p  -2523.9877
       3d  -1978.1258  4s   -635.0275  4p   -473.3428  4d   -272.2166  4f    -48.0850
  12-  1s -74032.8192  2s -12921.6902  2p -11257.8552  3s  -3013.9309  3p  -2523.9097
       3d  -1978.0481  4s   -634.9435  4p   -473.2581  4d   -272.1312  4f    -47.9982
  13-  1s -74032.8156  2s -12921.6847  2p -11257.8498  3s  -3013.9236  3p  -2523.9024
       3d  -1978.0410  4s   -634.9324  4p   -473.2466  4d   -272.1192  4f    -47.9853
  14-  1s -74032.7656  2s -12921.6329  2p -11257.7981  3s  -3013.8727  3p  -2523.8516
       3d  -1977.9899  4s   -634.8826  4p   -473.1969  4d   -272.0694  4f    -47.9360
  15-  1s -74032.8340  2s -12921.6883  2p -11257.8543  3s  -3013.9182  3p  -2523.8969
       3d  -1978.0360  4s   -634.9123  4p   -473.2246  4d   -272.0950  4f    -47.9569
  16-  1s -74032.8225  2s -12921.6769  2p -11257.8429  3s  -3013.9068  3p  -2523.8855
       3d  -1978.0246  4s   -634.9006  4p   -473.2129  4d   -272.0832  4f    -47.9451
```

The ground state in LAK, on a 14×14×1 mesh, where the Fermi level is at 11.9386 eV. Its core levels, by atom, are:

```
       N       E                     dE             d eps       ncg     rms          rms(c)
DAV:  94     0.633822999199E+03   -0.28189E-05   -0.37730E-05 18448   0.403E-02
   1 F= 0.63382300E+03 E0= 0.63386733E+03  d E =-.886694E-01

the core state eigenenergies are
   1-  1s -24276.3929  2s  -3564.8042  2p  -3202.7187  3s   -644.9316  3p   -524.2980
       3d   -332.8127
   2-  1s -24276.8610  2s  -3565.3032  2p  -3203.2164  3s   -645.4337  3p   -524.8003
       3d   -333.3158
   3-  1s -24276.4070  2s  -3564.8179  2p  -3202.7327  3s   -644.9395  3p   -524.3059
       3d   -332.8210
   4-  1s -24276.3852  2s  -3564.7946  2p  -3202.7093  3s   -644.9188  3p   -524.2851
       3d   -332.8000
   5-  1s -24276.3759  2s  -3564.7858  2p  -3202.7007  3s   -644.9072  3p   -524.2736
       3d   -332.7888
   6-  1s -24276.8283  2s  -3565.2731  2p  -3203.1861  3s   -645.4064  3p   -524.7730
       3d   -333.2883
   7-  1s -74066.1527  2s -12942.3814  2p -11280.4737  3s  -3023.0376  3p  -2533.5171
       3d  -1988.9661  4s   -639.2883  4p   -477.5646  4d   -276.4380  4f    -51.4986
   8-  1s -74066.2216  2s -12942.4517  2p -11280.5439  3s  -3023.1094  3p  -2533.5890
       3d  -1989.0377  4s   -639.3651  4p   -477.6420  4d   -276.5160  4f    -51.5777
   9-  1s -74066.0918  2s -12942.3173  2p -11280.4097  3s  -3022.9738  3p  -2533.4533
       3d  -1988.9021  4s   -639.2238  4p   -477.4998  4d   -276.3729  4f    -51.4335
  10-  1s -74066.1490  2s -12942.3759  2p -11280.4683  3s  -3023.0308  3p  -2533.5103
       3d  -1988.9594  4s   -639.2786  4p   -477.5545  4d   -276.4275  4f    -51.4873
  11-  1s -74066.2340  2s -12942.4645  2p -11280.5568  3s  -3023.1225  3p  -2533.6021
       3d  -1989.0507  4s   -639.3789  4p   -477.6559  4d   -276.5301  4f    -51.5920
  12-  1s -74066.1541  2s -12942.3832  2p -11280.4755  3s  -3023.0397  3p  -2533.5192
       3d  -1988.9681  4s   -639.2909  4p   -477.5673  4d   -276.4407  4f    -51.5015
  13-  1s -74066.1455  2s -12942.3724  2p -11280.4648  3s  -3023.0274  3p  -2533.5069
       3d  -1988.9560  4s   -639.2754  4p   -477.5514  4d   -276.4244  4f    -51.4843
  14-  1s -74066.0904  2s -12942.3155  2p -11280.4079  3s  -3022.9717  3p  -2533.4512
       3d  -1988.9000  4s   -639.2211  4p   -477.4971  4d   -276.3701  4f    -51.4306
  15-  1s -74066.1167  2s -12942.3256  2p -11280.4189  3s  -3022.9734  3p  -2533.4528
       3d  -1988.9021  4s   -639.2086  4p   -477.4826  4d   -276.3532  4f    -51.4096
  16-  1s -74066.1058  2s -12942.3151  2p -11280.4084  3s  -3022.9629  3p  -2533.4423
       3d  -1988.8916  4s   -639.1979  4p   -477.4720  4d   -276.3426  4f    -51.3989
```

A level's depth is the Fermi level less its own energy:

| Site | Shell | Depth in r²SCAN (eV) | Depth in LAK (eV) |
| --- | --- | --- | --- |
| Pd1 | 3d | 340.131 | 344.751 |
| Pd2 | 3d | 340.584 | 345.254 |
| Pd3 | 3d | 340.132 | 344.760 |
| Pd4 | 3d | 340.106 | 344.739 |
| Pd5 | 3d | 340.095 | 344.727 |
| Pd6 | 3d | 340.558 | 345.227 |
| Os1 | 4f | 59.626 | 63.437 |
| Os2 | 4f | 59.700 | 63.516 |
| Os3 | 4f | 59.568 | 63.372 |
| Os4 | 4f | 59.617 | 63.426 |
| Os5 | 4f | 59.714 | 63.531 |
| Os6 | 4f | 59.628 | 63.440 |
| Os7 | 4f | 59.615 | 63.423 |
| Os8 | 4f | 59.565 | 63.369 |
| Os9 | 4f | 59.586 | 63.348 |
| Os10 | 4f | 59.575 | 63.338 |

## Os, a competing phase

Within 0.02 Å its space group is P63/mmc, and its cell of 2 atoms has these vectors in Å, which fix x, y and z: a₁ = (2.7299, 0.0000, 0.0000); a₂ = (-1.3649, 2.3642, 0.0000); a₃ = (0.0000, 0.0000, 4.3173). Each atom's number in VASP's tables for this cell (a supercell has its own), its site and its fractional coordinates are:

```
  1 Os1   0.33333 0.66667 0.25000
  2 Os1   0.66667 0.33333 0.75000
```

| Site | Atoms in the cell | Neighbours (within 1.2 times either atom's nearest, as they are or scaled by covalent radii, with no atom but hydrogen between; a cation among anions lists only those) |
| --- | --- | --- |
| Os1 | 2 | 12 Os at 2.67–2.73 Å |

The ground state in r²SCAN, on a 14×14×8 mesh, where the Fermi level is at 13.6903 eV. Its core levels, by atom, are:

```
       N       E                     dE             d eps       ncg     rms          rms(c)
DAV:   9    -0.108167419742E+03   -0.26211E-06   -0.12391E-09  3280   0.320E-04
   1 F= -.10816742E+03 E0= -.10816313E+03  d E =-.857005E-02

the core state eigenenergies are
   1-  1s -74030.7507  2s -12919.6211  2p -11255.7861  3s  -3011.8619  3p  -2521.8408
       3d  -1975.9791  4s   -632.8747  4p   -471.1893  4d   -270.0624  4f    -45.9295
   2-  1s -74030.7508  2s -12919.6212  2p -11255.7862  3s  -3011.8621  3p  -2521.8409
       3d  -1975.9792  4s   -632.8749  4p   -471.1895  4d   -270.0625  4f    -45.9297
```

The ground state in LAK, on a 14×14×8 mesh, where the Fermi level is at 13.9759 eV. Its core levels, by atom, are:

```
       N       E                     dE             d eps       ncg     rms          rms(c)
DAV:   9     0.955569820788E+02   -0.21874E-06   -0.11584E-08  3360   0.994E-04
   1 F= 0.95556982E+02 E0= 0.95560986E+02  d E =-.800766E-02

the core state eigenenergies are
   1-  1s -74064.1092  2s -12940.3377  2p -11278.4300  3s  -3020.9945  3p  -2531.4741
       3d  -1986.9229  4s   -637.2462  4p   -475.5225  4d   -274.3960  4f    -49.4569
   2-  1s -74064.1094  2s -12940.3378  2p -11278.4301  3s  -3020.9947  3p  -2531.4742
       3d  -1986.9230  4s   -637.2463  4p   -475.5227  4d   -274.3961  4f    -49.4570
```

A level's depth is the Fermi level less its own energy:

| Site | Shell | Depth in r²SCAN (eV) | Depth in LAK (eV) |
| --- | --- | --- | --- |
| Os1 | 4f | 59.620 | 63.433 |

## Pd, a competing phase

Within 0.02 Å its space group is Fm-3m, and its cell of 1 atom has these vectors in Å, which fix x, y and z: a₁ = (0.0000, 1.9457, 1.9457); a₂ = (1.9457, 0.0000, 1.9457); a₃ = (1.9457, 1.9457, 0.0000). Each atom's number in VASP's tables for this cell (a supercell has its own), its site and its fractional coordinates are:

```
  1 Pd1   0.00000 0.00000 0.00000
```

| Site | Atoms in the cell | Neighbours (within 1.2 times either atom's nearest, as they are or scaled by covalent radii, with no atom but hydrogen between; a cation among anions lists only those) |
| --- | --- | --- |
| Pd1 | 1 | 12 Pd at 2.75 Å |

The ground state in r²SCAN, on a 15×15×15 mesh, where the Fermi level is at 8.2601 eV. Its core levels, by atom, are:

```
       N       E                     dE             d eps       ncg     rms          rms(c)
DAV:   8    -0.214715483697E+02   -0.19852E-06   -0.34132E-08  2920   0.279E-03
   1 F= -.21471548E+02 E0= -.21466581E+02  d E =-.993376E-02

the core state eigenenergies are
   1-  1s -24259.5307  2s  -3557.2842  2p  -3194.1875  3s   -644.1466  3p   -523.5355
       3d   -331.8850
```

The ground state in LAK, on a 15×15×15 mesh, where the Fermi level is at 8.6056 eV. Its core levels, by atom, are:

```
       N       E                     dE             d eps       ncg     rms          rms(c)
DAV:  10     0.259313440089E+02   -0.65047E-08   -0.10181E-08  2408   0.237E-03
   1 F= 0.25931344E+02 E0= 0.25936251E+02  d E =-.981369E-02

the core state eigenenergies are
   1-  1s -24279.7406  2s  -3568.1550  2p  -3206.0697  3s   -648.2773  3p   -527.6437
       3d   -336.1589
```

A level's depth is the Fermi level less its own energy:

| Site | Shell | Depth in r²SCAN (eV) | Depth in LAK (eV) |
| --- | --- | --- | --- |
| Pd1 | 3d | 340.145 | 344.765 |

## Shifts

A shift is a site's depth less the mean of that element's depths in the reference, weighted by atoms.

| Line | Phase | Site | Atoms | Reference | That shell's level, without the hole (eV) |
| --- | --- | --- | --- | --- | --- |
| Pd 3d | S1 | Pd1 | 1 | Pd | -0.01 ± <0.01 |
| Pd 3d | S1 | Pd2 | 1 | Pd | +0.44 ± 0.05 |
| Pd 3d | S1 | Pd3 | 1 | Pd | -0.01 ± 0.01 |
| Pd 3d | S1 | Pd4 | 1 | Pd | -0.04 ± 0.01 |
| Pd 3d | S1 | Pd5 | 1 | Pd | -0.05 ± 0.01 |
| Pd 3d | S1 | Pd6 | 1 | Pd | +0.41 ± 0.05 |
| Pd 3d | Pd | Pd1 | 1 | Pd | the reference |
| Os 4f | S1 | Os1 | 1 | Os | +0.01 ± <0.01 |
| Os 4f | S1 | Os2 | 1 | Os | +0.08 ± <0.01 |
| Os 4f | S1 | Os3 | 1 | Os | -0.05 ± 0.01 |
| Os 4f | S1 | Os4 | 1 | Os | +0.00 ± <0.01 |
| Os 4f | S1 | Os5 | 1 | Os | +0.09 ± <0.01 |
| Os 4f | S1 | Os6 | 1 | Os | +0.01 ± <0.01 |
| Os 4f | S1 | Os7 | 1 | Os | -0.01 ± <0.01 |
| Os 4f | S1 | Os8 | 1 | Os | -0.05 ± 0.01 |
| Os 4f | S1 | Os9 | 1 | Os | -0.03 ± 0.05 |
| Os 4f | S1 | Os10 | 1 | Os | -0.05 ± 0.05 |
| Os 4f | Os | Os1 | 2 | Os | the reference |

## Wall times

Each is the whole time from the start to the converged result. Like runs can differ several times over from one machine to another.

```
VASP, r²SCAN, core levels, Os5Pd3 (S1), 16 atoms, 500 eV, 14×14×1 k-points: 60.1 min on 16 virtual CPU cores (AMD EPYC)
VASP, LAK, core levels, Os5Pd3 (S1), 16 atoms, 500 eV, 14×14×1 k-points: 74.3 min on 16 virtual CPU cores (AMD EPYC)
VASP, r²SCAN, core levels, Os, 2 atoms, 500 eV, 14×14×8 k-points: 0.22 min on 16 virtual CPU cores (AMD EPYC)
VASP, LAK, core levels, Os, 2 atoms, 500 eV, 14×14×8 k-points: 0.40 min on 16 virtual CPU cores (AMD EPYC)
VASP, r²SCAN, core levels, Pd, 1 atoms, 500 eV, 15×15×15 k-points: 0.22 min on 16 virtual CPU cores (AMD EPYC)
VASP, LAK, core levels, Pd, 1 atoms, 500 eV, 15×15×15 k-points: 0.30 min on 16 virtual CPU cores (AMD EPYC)
```
